# Thermal conductivity of the lattice: Li4Fe2SnBr14, polymorph S327

The DFT runs are in VASP (r²SCAN+rVV10).

The nominal charges in Li4Fe2SnBr14 are Li +1, Fe +3, Sn +4 and Br -1.

Thermal conductivity of the lattice of polymorph S327, from three-phonon and isotope scattering in the learned potential (phono3py, relaxation times, with the terms between branches)
| T (K) | Mean over directions (W/(m K)) | Share from coherence between branches |
| --- | --- | --- |
| 100 | 1.32 | 7% |
| 200 | 0.706 | 23% |
| 300 | 0.540 | 34% |
| 600 | 0.391 | 55% |
| 900 | 0.347 | 67% |

At 300 K, in W/(m K)
| Mean | Error bar | Along a | Along b | Along c | Mean with 30 nm grains |
| --- | --- | --- | --- | --- | --- |
| 0.54 | ±0.08 | 0.708 | 0.390 | 0.496 | 0.435 |

Sources of the error bar of S327, added in quadrature
| Source | Arithmetic | Change (W/(m K)) |
| --- | --- | --- |
| Mesh, carried on to an endless one | (0.540 − 0.515)/(∛(288/126) − 1) | 0.079 |
| Range of the constants | 0.493 − 0.515 | −0.022 |
| The potential against DFT, in the particle part | 0.355 × (1.01²/1.02^3.5 − 1) | −0.017 |
| The potential against DFT, in the coherence | 0.185 × (1/√1.02 − 1) | −0.002 |

Diffusivity κ/C and effusivity √(κC) of S327, from the mean conductivity and the harmonic heat capacity
| T (K) | κ (W/(m K)) | C (MJ/(m³ K)) | Diffusivity (mm²/s) | Effusivity (W √s/(m² K)) |
| --- | --- | --- | --- | --- |
| 100 | 1.32 | 1.08 | 1.22 | 1200 |
| 300 | 0.540 | 1.44 | 0.374 | 880 |
| 600 | 0.391 | 1.50 | 0.261 | 770 |

The modes of S327 at 300 K, with medians weighted by the heat carried as particles
| Median frequency (THz) | Speed (km/s) | Lifetime (ps) | Mean free path (nm) |
| --- | --- | --- | --- |
| 0.7 | 1.27 | 8.7 | 11 |

Anharmonicity of S327
| T (K) | Width ÷ frequency, capped at 100%, mean by heat capacity | Heat capacity in overdamped modes | Anharmonic share of the rms force |
| --- | --- | --- | --- |
| 100 | 2.7% | 0.0% | 20% |
| 300 | 10.2% | 0.0% | 37% |
| 600 | 20.8% | 0.1% | 53% |

The potential's forces over r²SCAN+rVV10's (with parallel spins, and no U), in a shaken cell of S327
| Part | Ratio | Rms miss |
| --- | --- | --- |
| Harmonic | 1.02 | 4% |
| Anharmonic | 1.01 | 4% |

Limits and warnings
The bar is the mean's alone, and covers the mesh and the range of the third-order constants, and the potential's difference from DFT. It doesn't cover the harmonic supercell's size, four-phonon scattering, the shift of frequencies with temperature or defects, which may matter more.
The formula for the coherence counts beating within one layer, chain or molecular unit as flow, even where no force joins that unit to the next. So it can overstate the conductivity across weak bonds, and with it the mean, which the bar doesn't cover.
In S327 the modes' widths at 300 K average 10% of their frequencies, counting none as over 100%, and modes wider than their frequency hold 0.0% of the heat capacity. The theory takes the widths to be small, so the value is far rougher than its bar.
For these phonons DFT's structure of S327 was relaxed afresh in the learned potential, which changed it by −3.7% in volume and up to 0.55 Å in an atom's place. The phonons are those of the result, which can differ from the search's structure too.
In the learned potential S327 doesn't keep DFT's structure (P-1). Relaxed and then shaken, it falls by a further 3.2 meV per atom to a distorted one (P-1), and its phonons are those of that structure.
The potential has no spins, so magnetic order, its heat capacity and its coupling to the lattice are left out.
In S327 53% of the rms force at 600 K isn't harmonic, so its values at that temperature and above are rough.
For Li in S327 60% of the rms force isn't harmonic at 300 K, so that element's motion is rough from there.
No separate long-range electric term is added to the phonons, so the splitting of longitudinal from transverse optical modes is missing at Γ and rough near it.
The values are for a perfect crystal, and assume that the phase survives at each temperature.

Wall time and hardware
The test of anharmonicity, the third-order constants and phono3py's three runs, in the learned potential, for S327 (21 atoms in the cell): 516 s on one H100 and 20 CPU cores, both shared with up to five other calculations.
Three self-consistent points with forces in r²SCAN+rVV10 (VASP, without symmetry), for S327 (21 atoms in the cell): 52 min on 16 CPU cores.


Relaxed in the learned potential, S327 has the same structure as S212, with no atom over 0.01 Å from its counterpart. So these
  values are that one structure's, and can't tell those polymorphs apart.

The mesh misses the longest sound waves, which its part of the bar doesn't cover. In other structures that left the conductivity
  too low as a rule, most of all when cold. The Lorentzian lines also overstate the terms between branches, by up to 4% of the
  mean at 300 K in a rough test with damped oscillators, and by more when hot.

Further known sources of error: the mesh of k-points or wave vectors.